# A test for a moment under strain for S473: Mn2Si3S9O

Its self-consistent runs, the preliminary ones and those for corrections included. Energies and band edges depend on the cutoff and k-points, and different programs and functionals share no zero
| Program | Functional | Cutoff (eV) | Cell | Å³/atom | k-points | Energy (eV) | Pressure (GPa) | Largest force (eV/Å) |
| --- | --- | --- | --- | --- | --- | --- | --- | --- |
| Our DFT code | r2scan+rvv10 (spin) | 420 | Mn2Si3O1S9 | 20.716 | 24 | −18448.55638 | 0.025 | 0.0576 |
| Our DFT code | r2scan+rvv10 (spin) | 420 | Mn2Si3O1S9 | 20.716 | 24 | −18448.48279 | −0.050 | 0.3747 |
| Our DFT code | r2scan+rvv10 (spin) | 420 | Mn4Si6O2S18 | 20.716 | 18 | −36897.10063 | −0.071 | 0.2012 |
| Our DFT code | r2scan+rvv10 (spin) | 420 | Mn4Si6O2S18 | 20.716 | 14 | −36897.10558 | 0.003 | 0.0820 |
| Our DFT code | r2scan+rvv10 (spin) | 420 | Mn4Si6O2S18 | 20.716 | 14 | −36896.98326 | −0.033 | 0.4030 |
| Our DFT code | r2scan+rvv10 (spin) | 420 | Mn4Si6O2S18 | 20.716 | 20 | −36897.08487 | −0.062 | 0.1831 |
| Our DFT code | r2scan+rvv10 (spin) | 420 | Mn4Si6O2S18 | 20.716 | 14 | −36896.98322 | −0.033 | 0.4027 |
| Our DFT code | r2scan+rvv10 (spin) | 420 | Mn4Si6O2S18 | 20.716 | 18 | −36897.07858 | 0.001 | 0.2353 |
| Our DFT code | r2scan+rvv10 (spin) | 420 | Mn4Si6O2S18 | 20.716 | 18 | −36897.07488 | −0.070 | 0.3222 |
| Our DFT code | r2scan+rvv10 (non-collinear) | 420 | Mn4Si6O2S18 | 20.716 | 18 | −36897.11265 |  |  |
| Our DFT code | r2scan+rvv10 (non-collinear) | 420 | Mn4Si6O2S18 | 20.716 | 18 | −36897.10358 |  |  |
| Our DFT code | r2scan+rvv10 (non-collinear) | 420 | Mn4Si6O2S18 | 20.716 | 20 | −36897.11259 |  |  |
| Our DFT code | r2scan+rvv10 (spin) | 500 | Mn2Si3O1S9 | 20.716 | 31 | −18448.57579 | 0.027 | 0.0565 |
| Our DFT code | r2scan+rvv10 (non-collinear) | 500 | Mn4Si6O2S18 | 20.761 | 26 | −36897.16321 | −0.001 | 0.0198 |
| Our DFT code | r2scan+rvv10 (spin) | 500 | Mn4Si6O2S18 | 20.761 | 26 | −36897.14938 | 0.013 | 0.1000 |
